# A search under pressure: NaCr3Cl8O

DFT here is VASP in r²SCAN+rVV10.

S1 at 5 GPa, as DFT relaxed it:
P-1; a 5.605, b 5.836, c 14.926, α 78.8, β 85.5, γ 84.5
Na 2i 0.396 0.984 0.167
Cr 2i 0.025 0.928 0.611
Cr 2i 0.947 0.632 0.270
Cr 2i 0.971 0.720 0.065
Cl 2i 0.255 0.917 0.960
Cl 2i 0.214 0.736 0.366
Cl 2i 0.732 0.410 0.399
Cl 2i 0.199 0.289 0.273
Cl 2i 0.721 0.979 0.288
Cl 2i 0.764 0.856 0.510
Cl 2i 0.677 0.547 0.169
Cl 2i 0.222 0.381 0.058
O 2i 0.894 0.225 0.835
Na has 6 Cl/O at 2.13–2.86 Å; Cr has 6 Cl/O at 1.83–2.41 Å.

VASP's OSZICAR for S1 at 5 GPa, and the stress from its OUTCAR, to which the script adds a correction for the finite basis (the Pulay stress):
       N       E                     dE             d eps       ncg     rms          rms(c)
DAV:   1     0.477176036154E+04    0.47718E+04   -0.10150E+05 12840   0.195E+03
DAV:   2     0.796761152036E+03   -0.39750E+04   -0.37866E+04 17576   0.106E+03
DAV:   3    -0.136157351720E+03   -0.93292E+03   -0.87258E+03 22400   0.626E+02
DAV:   4    -0.318100393481E+03   -0.18194E+03   -0.17363E+03 22624   0.347E+02
DAV:   5    -0.341927020662E+03   -0.23827E+02   -0.22607E+02 22552   0.130E+02
DAV:   6    -0.346245652274E+03   -0.43186E+01   -0.40408E+01 22432   0.331E+01    0.449E+01
DAV:   7    -0.252106737762E+03    0.94139E+02   -0.99060E+01 21256   0.105E+02    0.236E+01
DAV:   8    -0.251359653182E+03    0.74708E+00   -0.38656E+01 21624   0.522E+01    0.194E+01
DAV:   9    -0.252208170957E+03   -0.84852E+00   -0.48549E+00 20920   0.203E+01    0.159E+01
DAV:  10    -0.252279483850E+03   -0.71313E-01   -0.32110E+00 21632   0.135E+01    0.364E+00
DAV:  11    -0.252509890792E+03   -0.23041E+00   -0.53888E-01 21424   0.724E+00    0.239E+00
DAV:  12    -0.252531338746E+03   -0.21448E-01   -0.11153E-01 22288   0.549E+00    0.103E+00
DAV:  13    -0.252532571895E+03   -0.12331E-02   -0.24261E-02 22240   0.136E+00    0.591E-01
DAV:  14    -0.252529305501E+03    0.32664E-02   -0.16566E-02 21248   0.706E-01    0.206E-01
DAV:  15    -0.252529464274E+03   -0.15877E-03   -0.28899E-03 22344   0.399E-01    0.129E-01
DAV:  16    -0.252529386471E+03    0.77802E-04   -0.47328E-04 21184   0.181E-01    0.980E-02
DAV:  17    -0.252529411902E+03   -0.25431E-04   -0.19995E-04 19400   0.118E-01    0.497E-02
DAV:  18    -0.252529413802E+03   -0.18993E-05   -0.81132E-05 16712   0.941E-02    0.285E-02
DAV:  19    -0.252529416851E+03   -0.30493E-05   -0.30711E-05 12072   0.452E-02
   1 F= -.25252942E+03 E0= -.25252942E+03  d E =-.209546E-17  mag=    18.0000
  in kB      45.37198    45.29137    45.40393     0.20703     0.03945     0.21909
  external pressure =       45.36 kB  Pullay stress =        0.00 kB

S22 at 5 GPa, as DFT relaxed it:
P1; a 5.476, b 5.730, c 15.303, α 98.8, β 91.8, γ 92.0
Na 0.251 0.913 0.370
Na 0.256 0.220 0.036
Cr 0.852 0.029 0.760
Cr 0.853 0.361 0.440
Cr 0.846 0.951 0.539
Cr 0.864 0.278 0.207
Cr 0.866 0.579 0.873
Cr 0.868 0.682 0.105
Cl 0.635 0.467 0.986
Cl 0.096 0.626 0.541
Cl 0.569 0.253 0.537
Cl 0.622 0.701 0.429
Cl 0.604 0.816 0.653
Cl 0.089 0.160 0.656
Cl 0.631 0.142 0.318
Cl 0.111 0.458 0.328
Cl 0.119 0.950 0.202
Cl 0.589 0.579 0.204
Cl 0.614 0.358 0.766
Cl 0.100 0.712 0.768
Cl 0.644 0.028 0.094
Cl 0.126 0.765 0.990
Cl 0.111 0.255 0.870
Cl 0.626 0.901 0.872
O 0.035 0.427 0.128
O 0.016 0.100 0.461
Na has 5 Cl/O at 2.12–2.70 Å; Cr has 6 Cl/O at 1.82–2.42 Å.

VASP's OSZICAR for S22 at 5 GPa, and the stress from its OUTCAR, to which the script adds a correction for the finite basis (the Pulay stress):
       N       E                     dE             d eps       ncg     rms          rms(c)
DAV:   1     0.477335492871E+04    0.47734E+04   -0.10166E+05 12952   0.195E+03
DAV:   2     0.793094291390E+03   -0.39803E+04   -0.37932E+04 17664   0.106E+03
DAV:   3    -0.136863668878E+03   -0.92996E+03   -0.86943E+03 22408   0.624E+02
DAV:   4    -0.318224871682E+03   -0.18136E+03   -0.17305E+03 22600   0.347E+02
DAV:   5    -0.341861354152E+03   -0.23636E+02   -0.22390E+02 22624   0.129E+02
DAV:   6    -0.346199866936E+03   -0.43385E+01   -0.40567E+01 22432   0.326E+01    0.449E+01
DAV:   7    -0.251905000041E+03    0.94295E+02   -0.98516E+01 21144   0.105E+02    0.235E+01
DAV:   8    -0.251214056896E+03    0.69094E+00   -0.38084E+01 21608   0.522E+01    0.193E+01
DAV:   9    -0.252072476767E+03   -0.85842E+00   -0.48885E+00 21016   0.204E+01    0.158E+01
DAV:  10    -0.252105189133E+03   -0.32712E-01   -0.31918E+00 21800   0.143E+01    0.370E+00
DAV:  11    -0.252351077840E+03   -0.24589E+00   -0.63132E-01 21648   0.715E+00    0.245E+00
DAV:  12    -0.252369525796E+03   -0.18448E-01   -0.10609E-01 22416   0.516E+00    0.118E+00
DAV:  13    -0.252368839643E+03    0.68615E-03   -0.28053E-02 22464   0.178E+00    0.620E-01
DAV:  14    -0.252364618758E+03    0.42209E-02   -0.19391E-02 21544   0.742E-01    0.232E-01
DAV:  15    -0.252364384714E+03    0.23404E-03   -0.36864E-03 22112   0.513E-01    0.146E-01
DAV:  16    -0.252364043776E+03    0.34094E-03   -0.60604E-04 21128   0.189E-01    0.113E-01
DAV:  17    -0.252363658436E+03    0.38534E-03   -0.37979E-04 20424   0.253E-01    0.600E-02
DAV:  18    -0.252363635168E+03    0.23269E-04   -0.64898E-04 19696   0.151E-01    0.396E-02
DAV:  19    -0.252363623541E+03    0.11627E-04   -0.10630E-04 17528   0.813E-02    0.304E-02
DAV:  20    -0.252363597478E+03    0.26063E-04   -0.74430E-06  9672   0.893E-02    0.185E-02
DAV:  21    -0.252363599272E+03   -0.17937E-05   -0.11311E-04 16552   0.696E-02    0.116E-02
DAV:  22    -0.252363599959E+03   -0.68711E-06   -0.99367E-06  9424   0.482E-02
   1 F= -.25236360E+03 E0= -.25236360E+03  d E =-.408496E-25  mag=    18.0000
  in kB      44.88223    44.77928    44.82422    -0.03435    -0.10418    -0.03698
  external pressure =       44.83 kB  Pullay stress =        0.00 kB

S3 at 5 GPa, as DFT relaxed it:
Cm; a 5.875, b 29.458, c 5.501, α 90.0, β 92.6, γ 90.0
Na 4b 0.386 0.670 0.433
Cr 4b 0.023 0.944 0.826
Cr 4b 0.022 0.615 0.838
Cr 4b 0.031 0.717 0.833
Cl 4b 0.877 0.779 0.054
Cl 4b 0.854 0.556 0.069
Cl 4b 0.188 0.562 0.582
Cl 4b 0.363 0.610 0.072
Cl 4b 0.691 0.611 0.590
Cl 2a 0.166 0.000 0.580
Cl 2a 0.863 0.000 0.059
Cl 4b 0.882 0.667 0.114
Cl 4b 0.704 0.730 0.577
O 4b 0.612 0.834 0.672
Na has 5 Cl/O at 2.12–2.67 Å; Cr has 6 Cl/O at 1.83–2.40 Å.

VASP's OSZICAR for S3 at 5 GPa, and the stress from its OUTCAR, to which the script adds a correction for the finite basis (the Pulay stress):
       N       E                     dE             d eps       ncg     rms          rms(c)
DAV:   1     0.476729690416E+04    0.47673E+04   -0.10126E+05 10888   0.194E+03
DAV:   2     0.784914505944E+03   -0.39824E+04   -0.37930E+04 15120   0.106E+03
DAV:   3    -0.139896810625E+03   -0.92481E+03   -0.86520E+03 18992   0.624E+02
DAV:   4    -0.318473577127E+03   -0.17858E+03   -0.17043E+03 19176   0.345E+02
DAV:   5    -0.342005760255E+03   -0.23532E+02   -0.22236E+02 19208   0.130E+02
DAV:   6    -0.346295333824E+03   -0.42896E+01   -0.40252E+01 19104   0.326E+01    0.449E+01
DAV:   7    -0.251937497200E+03    0.94358E+02   -0.98072E+01 18008   0.105E+02    0.235E+01
DAV:   8    -0.251231762375E+03    0.70573E+00   -0.38689E+01 18432   0.524E+01    0.194E+01
DAV:   9    -0.252091937254E+03   -0.86017E+00   -0.48300E+00 17776   0.206E+01    0.158E+01
DAV:  10    -0.252164798007E+03   -0.72861E-01   -0.32570E+00 18504   0.137E+01    0.369E+00
DAV:  11    -0.252408402678E+03   -0.24360E+00   -0.54096E-01 18256   0.739E+00    0.242E+00
DAV:  12    -0.252429680484E+03   -0.21278E-01   -0.11667E-01 18856   0.571E+00    0.103E+00
DAV:  13    -0.252431201569E+03   -0.15211E-02   -0.25521E-02 18920   0.137E+00    0.596E-01
DAV:  14    -0.252428014176E+03    0.31874E-02   -0.16585E-02 18032   0.687E-01    0.209E-01
DAV:  15    -0.252428194352E+03   -0.18018E-03   -0.30212E-03 18944   0.412E-01    0.131E-01
DAV:  16    -0.252428125189E+03    0.69164E-04   -0.45497E-04 17840   0.177E-01    0.993E-02
DAV:  17    -0.252428178072E+03   -0.52884E-04   -0.20794E-04 16432   0.111E-01    0.491E-02
DAV:  18    -0.252428182509E+03   -0.44367E-05   -0.65675E-05 13504   0.970E-02
   1 F= -.25242818E+03 E0= -.25242818E+03  d E =-.192124E-51  mag=    18.0000
  in kB      44.68685    45.32699    45.31555     0.00000     0.00000    -0.05348
  external pressure =       45.11 kB  Pullay stress =        0.00 kB

Cr2O3 at 5 GPa, as DFT relaxed it:
R-3c; a 4.960, b 4.960, c 13.376, α 90.0, β 90.0, γ 120.0
Cr 12c 0.667 0.333 0.183
O 18e 0.969 0.635 0.083
Cr has 6 O at 1.95–2.01 Å.

VASP's OSZICAR for Cr2O3 at 5 GPa, and the stress from its OUTCAR, to which the script adds a correction for the finite basis (the Pulay stress):
       N       E                     dE             d eps       ncg     rms          rms(c)
DAV:   1     0.262901430567E+04    0.26290E+04   -0.46055E+04 17408   0.256E+03
DAV:   2     0.316360948684E+03   -0.23127E+04   -0.22199E+04 18384   0.123E+03
DAV:   3    -0.111746842631E+03   -0.42811E+03   -0.39018E+03 25952   0.648E+02
DAV:   4    -0.176051908166E+03   -0.64305E+02   -0.58758E+02 27312   0.270E+02
DAV:   5    -0.183183458568E+03   -0.71316E+01   -0.67261E+01 27488   0.881E+01
DAV:   6    -0.184049576701E+03   -0.86612E+00   -0.82181E+00 27408   0.276E+01    0.400E+01
DAV:   7    -0.126582916936E+03    0.57467E+02   -0.47116E+01 23528   0.126E+02    0.215E+01
DAV:   8    -0.124617192153E+03    0.19657E+01   -0.32383E+01 26400   0.820E+01    0.167E+01
DAV:   9    -0.124921081456E+03   -0.30389E+00   -0.21241E+00 26264   0.324E+01    0.142E+01
DAV:  10    -0.124745409715E+03    0.17567E+00   -0.30050E+00 27056   0.226E+01    0.818E+00
DAV:  11    -0.125159246332E+03   -0.41384E+00   -0.53537E-01 26808   0.139E+01    0.190E+00
DAV:  12    -0.125176306452E+03   -0.17060E-01   -0.20803E-01 28160   0.750E+00    0.714E-01
DAV:  13    -0.125177408488E+03   -0.11020E-02   -0.12776E-02 26552   0.209E+00    0.463E-01
DAV:  14    -0.125179079665E+03   -0.16712E-02   -0.21792E-03 28160   0.771E-01    0.123E-01
DAV:  15    -0.125179240550E+03   -0.16088E-03   -0.14590E-04 27536   0.201E-01    0.632E-02
DAV:  16    -0.125179243669E+03   -0.31185E-05   -0.12034E-04 24984   0.247E-01    0.494E-02
DAV:  17    -0.125179258744E+03   -0.15075E-04   -0.15166E-05 18056   0.660E-02    0.261E-02
DAV:  18    -0.125179273189E+03   -0.14445E-04   -0.96202E-06 13840   0.590E-02    0.108E-02
DAV:  19    -0.125179272262E+03    0.92643E-06   -0.36469E-06 10080   0.469E-02
   1 F= -.12517927E+03 E0= -.12517927E+03  d E =-.119104E-13  mag=    12.0000
  in kB      32.20002    32.20002    32.50456     0.00000     0.00000    -0.00000
  external pressure =       32.30 kB  Pullay stress =        0.00 kB

CrCl3 at 5 GPa, as DFT relaxed it:
R-3; a 5.778, b 5.778, c 15.994, α 90.0, β 90.0, γ 120.0
Cr 6c 0.000 0.000 0.334
Cl 18f 0.010 0.335 0.416
Cr has 6 Cl at 2.31–2.32 Å.

VASP's OSZICAR for CrCl3 at 5 GPa, and the stress from its OUTCAR, to which the script adds a correction for the finite basis (the Pulay stress):
       N       E                     dE             d eps       ncg     rms          rms(c)
DAV:   1     0.759244147833E+03    0.75924E+03   -0.39414E+04  7272   0.179E+03
DAV:   2    -0.222089315492E+02   -0.78145E+03   -0.73477E+03  7856   0.758E+02
DAV:   3    -0.106044981011E+03   -0.83836E+02   -0.81351E+02  8216   0.233E+02
DAV:   4    -0.109029833562E+03   -0.29849E+01   -0.29556E+01  7824   0.446E+01
DAV:   5    -0.109151385465E+03   -0.12155E+00   -0.12058E+00  7856   0.127E+01
DAV:   6    -0.109160223077E+03   -0.88376E-02   -0.88073E-02  7880   0.243E+00    0.246E+01
DAV:   7    -0.796127787781E+02    0.29547E+02   -0.27076E+01  7632   0.999E+01    0.130E+01
DAV:   8    -0.795580646649E+02    0.54714E-01   -0.64149E+00  8496   0.479E+01    0.109E+01
DAV:   9    -0.796966258804E+02   -0.13856E+00   -0.43470E-01  7616   0.180E+01    0.797E+00
DAV:  10    -0.796932980021E+02    0.33279E-02   -0.73092E-01  7928   0.114E+01    0.219E+00
DAV:  11    -0.797692365376E+02   -0.75939E-01   -0.97847E-02  7376   0.542E+00    0.143E+00
DAV:  12    -0.797682449705E+02    0.99157E-03   -0.20065E-02  7904   0.412E+00    0.667E-01
DAV:  13    -0.797679717409E+02    0.27323E-03   -0.40307E-03  7896   0.668E-01    0.252E-01
DAV:  14    -0.797672794251E+02    0.69232E-03   -0.19029E-03  8168   0.610E-01    0.152E-01
DAV:  15    -0.797672903281E+02   -0.10903E-04   -0.29182E-04  7248   0.207E-01    0.620E-02
DAV:  16    -0.797672896020E+02    0.72613E-06   -0.43891E-05  6840   0.100E-01    0.336E-02
DAV:  17    -0.797672928479E+02   -0.32460E-05   -0.15672E-05  5184   0.733E-02    0.169E-02
DAV:  18    -0.797672967084E+02   -0.38605E-05   -0.62682E-06  3736   0.333E-02    0.986E-03
DAV:  19    -0.797672961061E+02    0.60232E-06   -0.99627E-07  2968   0.243E-02
   1 F= -.79767296E+02 E0= -.79767296E+02  d E =-.296554E-12  mag=     6.0000
  in kB      44.82135    44.82135    44.81805    -0.00008    -0.00000     0.00000
  external pressure =       44.82 kB  Pullay stress =        0.00 kB

NaCl at 5 GPa, as DFT relaxed it:
Fm-3m; a 5.326, b 5.326, c 5.326, α 90.0, β 90.0, γ 90.0
Na 4b 0.500 0.000 0.000
Cl 4a 0.000 0.000 0.000
Na has 6 Cl at 2.66 Å.

VASP's OSZICAR for NaCl at 5 GPa, and the stress from its OUTCAR, to which the script adds a correction for the finite basis (the Pulay stress):
       N       E                     dE             d eps       ncg     rms          rms(c)
DAV:   1    -0.132465639925E+02   -0.13247E+02   -0.30068E-01  2256   0.261E+00    0.778E-01
DAV:   2    -0.132452761972E+02    0.12878E-02   -0.74085E-03  2272   0.593E-01    0.493E-01
DAV:   3    -0.132447835349E+02    0.49266E-03   -0.19185E-03  2400   0.372E-01    0.497E-02
DAV:   4    -0.132446476049E+02    0.13593E-03   -0.18312E-04  2400   0.108E-01    0.252E-02
DAV:   5    -0.132445917089E+02    0.55896E-04   -0.53741E-06  2416   0.136E-02    0.404E-03
DAV:   6    -0.132445712695E+02    0.20439E-04   -0.74864E-07  2272   0.394E-03    0.170E-03
DAV:   7    -0.132445689404E+02    0.23291E-05   -0.21335E-08  1712   0.941E-04    0.158E-03
DAV:   8    -0.132445713424E+02   -0.24020E-05   -0.10719E-08  1152   0.348E-04    0.133E-04
DAV:   9    -0.132445714049E+02   -0.62406E-07   -0.46767E-10  1024   0.111E-04
   1 F= -.13244571E+02 E0= -.13244571E+02  d E =-.546371E-40
  in kB      50.37654    50.37654    50.37654    -0.00000    -0.00000     0.00000
  external pressure =       50.38 kB  Pullay stress =        0.00 kB
